# Phonons of S5 in DFT: TlPd2Cl5

Calculated with VASP (r²SCAN+rVV10) and phonopy.

## The displacements

| Run | Atom | Displacement (Å) | Energy above the undisplaced cell (meV) | Restoring force over displacement (eV/Å²) | Electronic steps |
| --- | --- | --- | --- | --- | --- |
| 1 | Cl 1 | −0.0078 0.0000 0.0184 | 0.53 | 2.545 | 11 |
| 2 | Cl 1 | 0.0150 0.0132 0.0000 | 0.97 | 4.543 | 11 |
| 3 | Cl 1 | −0.0150 0.0132 −0.0000 | 1.29 | 6.465 | 11 |
| 4 | Cl 10 | 0.0150 0.0132 0.0000 | 1.62 | 7.984 | 9 |
| 5 | Cl 10 | −0.0078 0.0000 0.0184 | 1.52 | 7.573 | 9 |
| 6 | Cl 19 | −0.0078 0.0000 0.0184 | 1.24 | 5.480 | 9 |
| 7 | Cl 19 | 0.0150 0.0132 0.0000 | 1.66 | 9.017 | 11 |
| 8 | Cl 19 | −0.0150 0.0132 −0.0000 | 1.12 | 5.168 | 11 |
| 9 | Pd 31 | −0.0078 0.0000 0.0184 | 2.08 | 11.021 | 9 |
| 10 | Pd 31 | 0.0150 0.0132 0.0000 | 3.60 | 17.696 | 11 |
| 11 | Pd 31 | −0.0150 0.0132 −0.0000 | 2.40 | 11.436 | 11 |
| 12 | Tl 43 | −0.0078 0.0000 0.0184 | 0.21 | 0.991 | 11 |
| 13 | Tl 43 | 0.0150 0.0132 0.0000 | 0.27 | 1.247 | 11 |
| 14 | Tl 43 | −0.0150 0.0132 −0.0000 | 0.19 | 0.913 | 9 |
| 15 | Cl 1 | 0.0078 0.0000 −0.0184 | 0.50 | 2.504 | 9 |
| 16 | Cl 1 | −0.0150 −0.0132 −0.0000 | 0.88 | 4.518 | 11 |
| 17 | Cl 1 | 0.0150 −0.0132 0.0000 | 1.29 | 6.301 | 9 |
| 18 | Cl 10 | −0.0150 −0.0132 −0.0000 | 1.49 | 7.403 | 11 |
| 19 | Cl 19 | 0.0078 0.0000 −0.0184 | 0.95 | 5.409 | 11 |
| 20 | Cl 19 | −0.0150 −0.0132 −0.0000 | 2.06 | 9.502 | 11 |
| 21 | Cl 19 | 0.0150 −0.0132 0.0000 | 0.95 | 5.097 | 11 |
| 22 | Pd 31 | 0.0078 0.0000 −0.0184 | 2.38 | 11.128 | 11 |
| 23 | Pd 31 | −0.0150 −0.0132 −0.0000 | 3.50 | 17.629 | 9 |
| 24 | Pd 31 | 0.0150 −0.0132 0.0000 | 2.20 | 11.495 | 9 |
| 25 | Cl 10 | 0.0078 0.0000 −0.0184 | 1.52 | 7.577 | 9 |
| 26 | Tl 43 | 0.0078 0.0000 −0.0184 | 0.21 | 0.992 | 11 |
| 27 | Tl 43 | −0.0150 −0.0132 −0.0000 | 0.27 | 1.248 | 11 |
| 28 | Tl 43 | 0.0150 −0.0132 0.0000 | 0.19 | 0.914 | 9 |

## The run that the report quotes

```
DAV:   5    -0.779957912662E+03    0.21627E-02   -0.11574E-02  7960   0.800E-01    0.220E-01
DAV:   6    -0.779958175467E+03   -0.26280E-03   -0.34144E-03  7896   0.198E-01    0.110E-01
DAV:   7    -0.779958115248E+03    0.60218E-04   -0.44033E-04  8344   0.117E-01    0.327E-02
DAV:   8    -0.779958127324E+03   -0.12075E-04   -0.56687E-05  8168   0.334E-02    0.239E-02
DAV:   9    -0.779958130405E+03   -0.30814E-05   -0.38655E-06  3832   0.146E-02    0.114E-02
DAV:  10    -0.779958125750E+03    0.46550E-05   -0.34586E-06  3448   0.122E-02    0.325E-03
DAV:  11    -0.779958126402E+03   -0.65155E-06   -0.12246E-06  3032   0.583E-03
   1 F= -.77995813E+03 E0= -.77995813E+03  d E =-.261115E-96
```

```
  FREE ENERGIE OF THE ION-ELECTRON SYSTEM (eV)
  ---------------------------------------------------
  free  energy   TOTEN  =      -779.95812640 eV

  energy  without entropy=     -779.95812640  energy(sigma->0) =     -779.95812640
 POSITION                                       TOTAL-FORCE (eV/Angst)
 -----------------------------------------------------------------------------------
      0.06548      6.12158      7.31729         0.088221      0.008995      0.041953
     -8.49943      8.62142      7.29562        -0.000467     -0.000872     -0.000156
      0.06548     11.12125      7.31729        -0.001137     -0.001812     -0.001187
      2.05510      8.87741      2.64966        -0.001494      0.000823      0.000323
      2.05510      3.87775      2.64966         0.000055      0.001651     -0.000700
     -6.50980      6.37758      2.62799        -0.001037      0.001295     -0.001015
     -6.03436     11.12125      6.68561         0.000263     -0.000464      0.000923
     -6.03436      6.12158      6.68561         0.001399     -0.000745      0.001338
      2.53055      8.62141      6.70727         0.000442     -0.000988     -0.000121
     -2.98444     14.81332      7.00145        -0.000033     -0.002260     -0.000038
     -2.98444      9.81365      7.00145        -0.000035     -0.002475     -0.000071
     -2.98444      4.81399      7.00145         0.072304      0.081191     -0.042886
      4.52017      6.37758      2.03964         0.000382      0.001275      0.000783
     -4.04473      8.87741      2.01798         0.003563      0.003205      0.001188
     -4.04473      3.87775      2.01798         0.000445      0.000944      0.000398
     -0.99481     10.18501      2.33382         0.000585      0.003281      0.000163
     -0.99481      5.18534      2.33382        -0.000075      0.001988      0.000237
     -0.99481      0.18568      2.33382         0.000006      0.001780      0.000090
     -0.53763      8.13375      4.90812         0.086605      0.094899     -0.050136
     -0.53763      3.13409      4.90812         0.008375      0.004613     -0.003687
     -0.53763     13.13342      4.90812         0.009105      0.003380     -0.003835
     -5.43125     13.13342      9.09478        -0.009606      0.003358      0.003578
     -5.43125      8.13376      9.09478        -0.009487      0.003614      0.004807
     -5.43125      3.13409      9.09478        -0.009760      0.002769      0.004491
      1.45200      6.86524      0.24048         0.008554     -0.002977     -0.004382
      1.45200      1.86557      0.24048         0.009560     -0.003768     -0.003371
      1.45200     11.86490      0.24048         0.009202     -0.003693     -0.003826
     -3.44163     11.86491      4.42715        -0.009706     -0.003599      0.003772
     -3.44163      6.86524      4.42715         0.042949      0.005765      0.032064
     -3.44163      1.86558      4.42715        -0.009253     -0.003783      0.003637
     -1.71274      6.45773      5.95544        -0.293385     -0.205399      0.035427
     -1.72779      1.44489      5.95540         0.001717     -0.004841      0.008964
     -1.72779     11.44422      5.95540         0.002038     -0.005070      0.009230
      0.26184      8.55443      1.28777         0.002128      0.004499      0.007129
      0.26184      3.55477      1.28777         0.001512      0.006075      0.008316
      0.26184     13.55410      1.28777         0.002293      0.006223      0.009459
     -2.25146     13.55410      3.37987        -0.001411      0.006264     -0.008912
     -2.25146      8.55444      3.37987        -0.007680      0.008593     -0.015392
     -2.25146      3.55477      3.37987        -0.001766      0.005921     -0.008440
     -4.24109     11.44423      8.04750        -0.001908     -0.005383     -0.008520
     -4.24109      6.44456      8.04750         0.003009     -0.006918     -0.015745
     -4.24109      1.44490      8.04750        -0.001540     -0.005009     -0.008611
      4.28245      8.74941      0.01083         0.000869      0.001602      0.001345
      4.28245      3.74975      0.01083        -0.001541     -0.002667      0.001252
     -4.28245      6.24958     -0.01083         0.000552     -0.000104     -0.000106
      2.29282      6.24958      4.67847         0.002763     -0.001391     -0.000923
     -6.27208      8.74941      4.65680         0.000601     -0.001282      0.000193
     -6.27208      3.74975      4.65680         0.001822      0.001497      0.001000
 -----------------------------------------------------------------------------------
    total drift:                               -0.001016     -0.001280     -0.001023
```

## Frequencies at the wave vectors that the supercell holds, in THz

(0.333, 0.333, 0.000): 0.57 0.60 0.71 0.72 0.88 1.14 1.27 1.34 1.38 1.68 1.72 1.81 1.86 2.13 2.29 2.48 2.63 2.82 2.86 3.40 3.52 3.58 3.69 3.79 4.12 4.15 4.31 4.39 4.66 5.01 5.37 5.41 7.98 8.08 8.11 8.19 8.77 8.88 9.03 9.10 9.44 9.45 9.64 9.78 10.10 10.21 10.32 10.36

Further known sources of error: the phonons' missing dipole–dipole term.
